# Phonons of Ba2ZrGeO6 in DFT: Ba12Zr2Ti2Si3Ge3Pb2O36

Calculated with VASP (r²SCAN+rVV10) and phonopy.

## The displacements

| Run | Atom | Displacement (Å) | Energy above the undisplaced cell (meV) | Restoring force over displacement (eV/Å²) | Electronic steps |
| --- | --- | --- | --- | --- | --- |
| 1 | O 1 | 0.0141 0.0000 0.0141 | 2.77 | 12.625 | 10 |
| 2 | Ge 49 | 0.0000 0.0141 0.0141 | 4.24 | 21.127 | 9 |
| 3 | Zr 57 | 0.0000 0.0141 0.0141 | 4.18 | 20.981 | 9 |
| 4 | Ba 65 | 0.0000 0.0141 0.0141 | 1.53 | 8.400 | 10 |
| 5 | O 1 | −0.0141 0.0000 −0.0141 | 2.21 | 12.734 | 10 |
| 6 | Ge 49 | 0.0000 −0.0141 −0.0141 | 4.24 | 21.124 | 9 |
| 7 | Zr 57 | 0.0000 −0.0141 −0.0141 | 4.18 | 20.980 | 9 |
| 8 | Ba 65 | 0.0000 −0.0141 −0.0141 | 1.54 | 8.399 | 10 |

## The run that the report quotes

```
DAV:   3    -0.126257376653E+04    0.25209E-01   -0.99138E-01  1256   0.253E+00    0.187E+00
DAV:   4    -0.126256801942E+04    0.57471E-02   -0.17339E-01  1352   0.154E+00    0.115E+00
DAV:   5    -0.126256307845E+04    0.49410E-02   -0.30224E-02  1176   0.521E-01    0.299E-01
DAV:   6    -0.126256186186E+04    0.12166E-02   -0.14460E-02  1376   0.329E-01    0.163E-01
DAV:   7    -0.126256180576E+04    0.56102E-04   -0.19311E-03  1256   0.141E-01    0.745E-02
DAV:   8    -0.126256184490E+04   -0.39144E-04   -0.16630E-04  1352   0.422E-02    0.624E-02
DAV:   9    -0.126256184571E+04   -0.81312E-06   -0.17783E-05  1000   0.167E-02
   1 F= -.12625618E+04 E0= -.12625618E+04  d E =-.154369E-34
```

```
  FREE ENERGIE OF THE ION-ELECTRON SYSTEM (eV)
  ---------------------------------------------------
  free  energy   TOTEN  =     -1262.56184571 eV

  energy  without entropy=    -1262.56184571  energy(sigma->0) =    -1262.56184571
 POSITION                                       TOTAL-FORCE (eV/Angst)
 -----------------------------------------------------------------------------------
      5.96752      4.03492      4.03492        -0.022904      0.035402      0.035402
      5.96752      8.06983      8.06983        -0.022449     -0.006037     -0.006037
     10.00244      4.03492      8.06983        -0.037920      0.001575     -0.006861
     10.00244      8.06983     12.10475        -0.006817     -0.006910      0.001602
     10.00244      8.06983      4.03492        -0.037920     -0.006861      0.001575
     10.00244     12.10475      8.06983        -0.006817      0.001602     -0.006910
     14.03735      8.06983      8.06983        -0.022346      0.002597      0.002597
     14.03735     12.10475     12.10475        -0.022285     -0.002431     -0.002431
      4.03492      4.03492      5.96752         0.000000      0.035236      0.016776
      4.03492      8.06983     10.00244         0.000000     -0.011096     -0.037789
      8.06983      4.03492     10.00244        -0.004283      0.001578     -0.022113
      8.06983      8.06983     14.03735         0.004324     -0.001752     -0.022696
      8.06983      8.06983      5.96752        -0.004324     -0.001752     -0.022696
      8.06983     12.10475     10.00244         0.004283      0.001578     -0.022113
     12.10475      8.06983     10.00244         0.000000     -0.002595     -0.006572
     12.10475     12.10475     14.03735         0.000000     -0.002408     -0.040948
      4.03492      4.03492      2.10231         0.000000      0.035476      0.051797
      4.03492      8.06983      6.13723         0.000000     -0.011215      0.007104
      8.06983      4.03492      6.13723        -0.004282      0.001609      0.022609
      8.06983      8.06983     10.17214         0.004290     -0.001719      0.021974
      8.06983      8.06983      2.10231        -0.004290     -0.001719      0.021974
      8.06983     12.10475      6.13723         0.004282      0.001609      0.022609
     12.10475      8.06983      6.13723         0.000000     -0.002594      0.038177
     12.10475     12.10475     10.17214         0.000000     -0.002428      0.003713
      4.03492      2.10231      4.03492         0.000000      0.051797      0.035476
      4.03492      6.13723      8.06983         0.000000      0.007104     -0.011215
      8.06983      2.10231      8.06983        -0.004290      0.021974     -0.001719
      8.06983      6.13723     12.10475         0.004282      0.022609      0.001609
      8.06983      6.13723      4.03492        -0.004282      0.022609      0.001609
      8.06983     10.17214      8.06983         0.004290      0.021974     -0.001719
     12.10475      6.13723      8.06983         0.000000      0.038177     -0.002594
     12.10475     10.17214     12.10475         0.000000      0.003713     -0.002428
      2.10231      4.03492      4.03492         0.022904      0.035402      0.035402
      2.10231      8.06983      8.06983         0.022449     -0.006037     -0.006037
      6.13723      4.03492      8.06983         0.006817      0.001602     -0.006910
      6.13723      8.06983     12.10475         0.037920     -0.006861      0.001575
      6.13723      8.06983      4.03492         0.006817     -0.006910      0.001602
      6.13723     12.10475      8.06983         0.037920      0.001575     -0.006861
     10.17214      8.06983      8.06983         0.022346      0.002597      0.002597
     10.17214     12.10475     12.10475         0.022285     -0.002431     -0.002431
      4.03492      5.96752      4.03492         0.000000      0.016776      0.035236
      4.03492     10.00244      8.06983         0.000000     -0.037789     -0.011096
      8.06983      5.96752      8.06983        -0.004324     -0.022696     -0.001752
      8.06983     10.00244     12.10475         0.004283     -0.022113      0.001578
      8.06983     10.00244      4.03492        -0.004283     -0.022113      0.001578
      8.06983     14.03735      8.06983         0.004324     -0.022696     -0.001752
     12.10475     10.00244      8.06983         0.000000     -0.006572     -0.002595
     12.10475     14.03735     12.10475         0.000000     -0.040948     -0.002408
      4.03492      4.04906      4.04906         0.000000     -0.298775     -0.298775
      4.03492      8.06983      8.06983         0.000000      0.019990      0.019990
      8.06983      4.03492      8.06983         0.018879     -0.002835      0.001084
      8.06983      8.06983     12.10475        -0.018879      0.001084     -0.002835
      8.06983      8.06983      4.03492         0.018879      0.001084     -0.002835
      8.06983     12.10475      8.06983        -0.018879     -0.002835      0.001084
     12.10475      8.06983      8.06983         0.000000     -0.017757     -0.017757
     12.10475     12.10475     12.10475         0.000000      0.015163      0.015163
      0.00000      0.00000      0.00000        -0.000042      0.003620      0.003620
      0.00000      4.03492      4.03492         0.000133     -0.002481     -0.002481
      4.03492      0.00000      4.03492         0.000000      0.070611     -0.002421
      4.03492      4.03492      8.06983        -0.000000     -0.002572      0.070989
      4.03492      4.03492      0.00000         0.000000     -0.002421      0.070611
      4.03492      8.06983      4.03492         0.000000      0.070989     -0.002572
      8.06983      4.03492      4.03492        -0.000133     -0.002481     -0.002481
      8.06983      8.06983      8.06983         0.000042      0.003620      0.003620
      2.01746      2.01746      2.01746         0.034699      0.019304      0.019304
      2.01746      6.05237      6.05237        -0.035400      0.019673      0.019673
      6.05237      2.01746      6.05237        -0.000047     -0.015468     -0.015640
      6.05237      6.05237     10.08729         0.000016      0.005567      0.005600
      6.05237      6.05237      2.01746        -0.000047     -0.015640     -0.015468
      6.05237     10.08729      6.05237         0.000016      0.005600      0.005567
     10.08729      6.05237      6.05237         0.005461      0.000083      0.000083
     10.08729     10.08729     10.08729        -0.005435      0.000132      0.000132
      6.05237      6.05237      6.05237         0.035400      0.019673      0.019673
      6.05237     10.08729     10.08729        -0.034699      0.019304      0.019304
     10.08729      6.05237     10.08729         0.000047     -0.015640     -0.015468
     10.08729     10.08729     14.12221        -0.000016      0.005600      0.005567
     10.08729     10.08729      6.05237         0.000047     -0.015468     -0.015640
     10.08729     14.12221     10.08729        -0.000016      0.005567      0.005600
     14.12221     10.08729     10.08729         0.005435      0.000132      0.000132
     14.12221     14.12221     14.12221        -0.005461      0.000083      0.000083
 -----------------------------------------------------------------------------------
    total drift:                               -0.000003      0.006910      0.006910
```

## Frequencies at the wave vectors that the supercell holds, in THz

(0.000, 0.500, 0.000): 2.90 2.90 3.20 3.29 3.29 3.62 5.85 5.85 6.18 6.18 6.21 7.28 7.33 7.56 7.56 8.06 9.73 9.73 11.00 11.00 11.50 11.50 12.68 12.68 13.91 14.48 16.93 16.93 21.85 22.18

(0.500, 0.000, 0.500): 3.07 3.07 3.17 3.21 3.21 4.66 4.68 4.68 5.26 5.75 7.37 7.65 7.65 8.80 8.80 8.85 8.85 9.81 11.20 11.20 11.41 11.41 13.67 14.03 14.18 16.12 16.12 16.29 20.44 22.13

Further known sources of error: the mesh of k-points or wave vectors.
